# Adsorption in HSE06 for F1-2: La2GaCu10Si5Sb6

Its self-consistent runs, the preliminary ones and those for corrections included. Energies and band edges depend on the cutoff and k-points, and different programs and functionals share no zero. A gap that is reported also takes in k-points off these meshes
| Program | Functional | Cutoff (eV) | Cell | Å³/atom | k-points | Energy (eV) | Band edges on its mesh (eV) | Pressure (GPa) | Largest force (eV/Å) |
| --- | --- | --- | --- | --- | --- | --- | --- | --- | --- |
| Our DFT code | r2scan+rvv10 | 500 | La4Cu20Ga2Si10Sb12 | 18.153 | 7 | −249593.55447 |  | −0.074 | 0.2984 |
| Our DFT code | r2scan+rvv10 | 500 | La4Cu20Ga2Si10Sb12 | 18.145 | 26 | −249593.59128 |  | −0.002 | 0.0071 |
| Our DFT code | r2scan+rvv10 | 500 | La4Cu20Ga2Si10Sb12 | 18.145 | 62 | −249593.62376 |  | −0.011 | 0.0234 |
| Our DFT code | r2scan+rvv10 | 500 | Ga2Cu20Sb12Si10La4 | 32.903 | 16 | −249588.17701 |  | −0.761 | 0.3050 |
| Our DFT code | r2scan+rvv10 | 500 | Ga2Cu20Sb12Si10La4 | 32.903 | 16 | −249588.21869 |  | −0.763 | 0.1485 |
| Our DFT code | r2scan+rvv10 | 500 | Ga2Cu20Sb12Si10La4H1 | 32.232 | 7 | −249604.49748 |  | −0.745 | 0.1755 |
| Our DFT code | r2scan+rvv10 | 500 | Ga2Cu20Sb12Si10La4 | 32.903 | 7 | −249588.12770 |  | −0.766 | 0.1542 |
| Our DFT code | r2scan+rvv10 | 500 | Ga2Cu20Sb12Si10La4H1 | 32.232 | 7 | −249604.13062 |  | −0.797 | 0.3663 |
| Our DFT code | r2scan+rvv10 | 500 | Ga2Cu20Sb12Si10La4 | 32.903 | 7 | −249588.10725 |  | −0.770 | 0.3261 |
| Our DFT code | r2scan+rvv10 | 500 | Ga2Cu20Sb12Si10La4H1 | 32.232 | 7 | −249603.77191 |  | −0.910 | 0.3261 |
| Our DFT code | r2scan+rvv10 | 500 | Ga2Cu20Sb12Si10La4H1 | 32.232 | 7 | −249603.79876 |  | −0.839 | 0.3340 |
| Our DFT code | r2scan+rvv10 | 500 | Ga2Cu20Sb12Si10La4H1 | 32.232 | 11 | −249604.60524 |  | −0.714 | 0.1634 |
| Our DFT code | r2scan+rvv10 | 500 | Ga2Cu20Sb12Si10La4 | 32.903 | 11 | −249588.24264 |  | −0.766 | 0.1578 |
| Our DFT code | r2scan+rvv10 | 500 | Ga2Cu20Sb12Si10La4H1 | 32.232 | 11 | −249604.28845 |  | −0.794 | 0.4376 |
| Our DFT code | r2scan+rvv10 | 500 | Ga2Cu20Sb12Si10La4 | 32.903 | 11 | −249588.22599 |  | −0.772 | 0.3027 |
| Our DFT code | r2scan+rvv10 | 500 | Ga2Cu20Sb12Si10La4H1 | 32.232 | 11 | −249603.92709 |  | −0.851 | 0.3022 |
| Our DFT code | r2scan+rvv10 | 500 | Ga2Cu20Sb12Si10La4H1 | 32.232 | 18 | −249604.59296 |  | −0.709 | 0.1687 |
| Our DFT code | r2scan+rvv10 | 500 | Ga2Cu20Sb12Si10La4 | 32.903 | 18 | −249588.22981 |  | −0.763 | 0.1537 |
| Our DFT code | r2scan+rvv10 | 500 | H2 | 975.000 | 1 | −31.80139 | −10.7587 0.1264 | 0.000 | 0.0089 |
| Our DFT code | hse06+d4 | 420 | Ga2Cu20Sb12Si10La4 | 32.903 | 7 | −249321.17342 |  |  | 0.4639 |
| Our DFT code | hse06+d4 | 420 | Ga2Cu20Sb12Si10La4H1 | 32.232 | 7 | −249337.51048 |  |  | 0.4501 |
| Our DFT code | r2scan+rvv10 | 500 | Ga2Cu20Sb12Si10La4H1 | 32.232 | 7 | −249604.50340 |  |  | 0.1739 |
| Our DFT code | r2scan+rvv10 | 500 | Ga2Cu20Sb12Si10La4H1 | 32.232 | 18 | −249604.59296 |  |  | 0.1687 |
| Our DFT code | r2scan+rvv10 | 500 | Ga2Cu20Sb12Si10La4 | 32.903 | 7 | −249588.12770 |  |  | 0.1542 |
| Our DFT code | r2scan+rvv10 | 500 | Ga2Cu20Sb12Si10La4 | 32.903 | 18 | −249588.22981 |  |  | 0.1537 |
| Our DFT code | hse06+d4 | 420 | H2 | 975.000 | 1 | −31.79663 | −11.5705 −0.0797 |  | 0.1289 |
